# A search for the whole electrode reaction for S6: Tl4Bi3Sb13

Its self-consistent runs, the preliminary ones and those for corrections included. Energies and band edges depend on the cutoff and k-points, and different programs and functionals share no zero
| Program | Functional | Cutoff (eV) | Cell | Å³/atom | k-points | Energy (eV) | Pressure (GPa) | Largest force (eV/Å) |
| --- | --- | --- | --- | --- | --- | --- | --- | --- |
| VASP | r2scan+rvv10 (spin) | 500 | Sb1Bi1 | 33.947 | 13 | −83.26436 |  | 0.1441 |
| VASP | r2scan+rvv10 | 600 | Sb1Bi1 | 33.571 | 13 | −83.28290 | 0.007 | 0.0181 |
| VASP | r2scan+rvv10 | 600 | Sb1Bi1 | 33.571 | 44 | −83.22922 | 0.111 | 0.2502 |
| VASP | r2scan+rvv10 | 600 | Sb1Bi1 | 33.233 | 44 | −83.23636 | −0.015 | 0.0023 |
| VASP | r2scan+rvv10 (spin) | 500 | Tl6Sb2 | 32.352 | 9 | −366.47746 |  | 0.0326 |
| VASP | r2scan+rvv10 | 600 | Tl6Sb2 | 30.336 | 9 | −366.65388 | 0.043 | 0.0132 |
| VASP | r2scan+rvv10 | 600 | Tl6Sb2 | 30.336 | 40 | −366.58746 | 0.023 | 0.0115 |
| VASP | r2scan+rvv10 (spin) | 500 | Li3Bi1 | 18.722 | 8 | −72.46453 |  | 0.0000 |
| VASP | r2scan+rvv10 | 600 | Li3Bi1 | 18.635 | 8 | −72.48126 | −0.002 | 0.0000 |
| VASP | r2scan+rvv10 | 600 | Li3Bi1 | 18.635 | 20 | −72.55106 | −0.133 | 0.0000 |
| VASP | r2scan+rvv10 (spin) | 500 | Li6Sb2 | 19.622 | 8 | −80.78822 |  | 0.0083 |
| VASP | r2scan+rvv10 | 600 | Li6Sb2 | 19.626 | 8 | −80.82006 | −0.002 | 0.0026 |
| VASP | r2scan+rvv10 | 600 | Li6Sb2 | 19.626 | 24 | −80.86801 | −0.195 | 0.0036 |
| VASP | r2scan+rvv10 (spin) | 500 | Li26Tl6 | 18.381 | 3 | −428.03733 |  | 0.1076 |
| VASP | r2scan+rvv10 | 600 | Li26Tl6 | 18.016 | 3 | −428.42109 | 0.024 | 0.0071 |
| VASP | r2scan+rvv10 | 600 | Li26Tl6 | 18.016 | 10 | −428.09430 | −0.121 | 0.0305 |
| VASP | r2scan+rvv10 (spin) | 500 | Li6Bi1Sb1 | 18.136 | 8 | −112.80824 |  | 0.0670 |
| VASP | r2scan+rvv10 | 600 | Li6Bi1Sb1 | 18.017 | 8 | −112.84213 | −0.027 | 0.0189 |
| VASP | r2scan+rvv10 | 600 | Li6Bi1Sb1 | 18.017 | 28 | −112.96716 | −0.164 | 0.0136 |
| VASP | r2scan+rvv10 (spin) | 500 | Li3Tl1 | 18.099 | 8 | −65.79491 |  | 0.0000 |
| VASP | r2scan+rvv10 (spin) | 600 | Li3Tl1 | 18.145 | 10 | −65.77781 | 0.000 | 0.0000 |
| VASP | r2scan+rvv10 (spin) | 600 | Li3Tl1 | 18.147 | 10 | −65.77781 | −0.007 | 0.0000 |
| VASP | r2scan+rvv10 | 600 | Li3Tl1 | 18.145 | 72 | −65.81104 | −0.149 | 0.0000 |
